# A comparison of methods: Mn2NiHgO6

The nominal charges in Mn2NiHgO6 are Mn +4, Ni +2, Hg +2 and O -2.

VASP's OUTCAR for polymorph S1, relaxed in r2SCAN+D3(BJ)
  FREE ENERGIE OF THE ION-ELECTRON SYSTEM (eV)
  ---------------------------------------------------
  free  energy   TOTEN  =      -294.47272992 eV
  energy  without entropy=     -294.47272992  energy(sigma->0) =     -294.47272992
 Edisp (eV)   -1.88349
  in kB     -15.00322   -15.00322   -15.07181    -0.02310     0.00000    -0.00000
  external pressure =      -15.03 kB  Pullay stress =        0.00 kB
 VOLUME and BASIS-vectors are now :
 -----------------------------------------------------------------------------
  energy-cutoff  :      600.00
  volume of cell :      210.55
      direct lattice vectors                 reciprocal lattice vectors
    -2.504864756  4.338553024  0.000000000    -0.199611575  0.115245797  0.034409812
     2.504864756  4.338553024  0.000000000     0.199611575  0.115245797  0.034409812
     0.000000000  2.892368683 -9.687159432     0.000000000  0.000000000 -0.103229436
  length of vectors
     5.009729513  5.009729513 10.109740573     0.233045939  0.233045939  0.103229436

VASP's OUTCAR for polymorph S1, relaxed in r2SCAN+D4
  FREE ENERGIE OF THE ION-ELECTRON SYSTEM (eV)
  ---------------------------------------------------
  free  energy   TOTEN  =      -294.46013593 eV
  energy  without entropy=     -294.46013593  energy(sigma->0) =     -294.46013593
  Edisp (eV):   -1.86919
  in kB     -14.55333   -14.55333   -14.69591    -0.02293    -0.00000    -0.00000
  external pressure =      -14.60 kB  Pullay stress =        0.00 kB
 VOLUME and BASIS-vectors are now :
 -----------------------------------------------------------------------------
  energy-cutoff  :      600.00
  volume of cell :      210.80
      direct lattice vectors                 reciprocal lattice vectors
    -2.505593127  4.339814598  0.000000000    -0.199553549  0.115212295  0.034389513
     2.505593127  4.339814598  0.000000000     0.199553549  0.115212295  0.034389513
     0.000000000  2.893209732 -9.692877422     0.000000000  0.000000000 -0.103168539
  length of vectors
     5.011186253  5.011186253 10.115460210     0.232976673  0.232976673  0.103168539

VASP's OUTCAR for polymorph S1, relaxed in r2SCAN+rVV10
  FREE ENERGIE OF THE ION-ELECTRON SYSTEM (eV)
  ---------------------------------------------------
  free  energy   TOTEN  =      -286.86510234 eV
  energy  without entropy=     -286.86510234  energy(sigma->0) =     -286.86510234
  in kB     -14.54602   -14.54602   -14.60794     0.02328    -0.00000     0.00000
  external pressure =      -14.57 kB  Pullay stress =        0.00 kB
 VOLUME and BASIS-vectors are now :
 -----------------------------------------------------------------------------
  energy-cutoff  :      600.00
  volume of cell :      210.13
      direct lattice vectors                 reciprocal lattice vectors
    -2.504767134  4.338383937  0.000000000    -0.199619355  0.115250288  0.034476581
     2.504767134  4.338383937  0.000000000     0.199619355  0.115250288  0.034476581
     0.000000000  2.892255958 -9.668398699    -0.000000000  0.000000000 -0.103429744
  length of vectors
     5.009534268  5.009534268 10.091733148     0.233064692  0.233064692  0.103429744

VASP's OUTCAR for polymorph S2, relaxed in r2SCAN+D3(BJ)
  FREE ENERGIE OF THE ION-ELECTRON SYSTEM (eV)
  ---------------------------------------------------
  free  energy   TOTEN  =      -588.97769653 eV
  energy  without entropy=     -588.97769653  energy(sigma->0) =     -588.97769653
 Edisp (eV)   -3.76828
  in kB     -14.21890   -14.21890   -13.99766     0.00000     0.00000     0.00000
  external pressure =      -14.15 kB  Pullay stress =        0.00 kB
 VOLUME and BASIS-vectors are now :
 -----------------------------------------------------------------------------
  energy-cutoff  :      600.00
  volume of cell :      420.98
      direct lattice vectors                 reciprocal lattice vectors
    -4.998285590  0.000000000  0.000000000    -0.200068600 -0.115509660  0.034262654
     2.499142795 -4.328642296  0.000000000    -0.000000000 -0.231019320  0.017131327
     2.499142795  1.442880765 19.457531495     0.000000000  0.000000000  0.051393981
  length of vectors
     4.998285590  4.998285590 19.670362261     0.233546260  0.231653639  0.051393981

VASP's OUTCAR for polymorph S2, relaxed in r2SCAN+D4
  FREE ENERGIE OF THE ION-ELECTRON SYSTEM (eV)
  ---------------------------------------------------
  free  energy   TOTEN  =      -588.95403442 eV
  energy  without entropy=     -588.95403442  energy(sigma->0) =     -588.95403442
  Edisp (eV):   -3.74164
  in kB     -14.28308   -14.28308   -13.95949     0.00000     0.00000     0.00000
  external pressure =      -14.18 kB  Pullay stress =        0.00 kB
 VOLUME and BASIS-vectors are now :
 -----------------------------------------------------------------------------
  energy-cutoff  :      600.00
  volume of cell :      421.34
      direct lattice vectors                 reciprocal lattice vectors
    -4.999015475  0.000000000  0.000000000    -0.200039389 -0.115492795  0.034243264
     2.499507738 -4.329274395  0.000000000    -0.000000000 -0.230985590  0.017121632
     2.499507738  1.443091465 19.468549052     0.000000000  0.000000000  0.051364896
  length of vectors
     4.999015475  4.999015475 19.681322468     0.233510051  0.231619285  0.051364896

VASP's OUTCAR for polymorph S2, relaxed in r2SCAN+rVV10
  FREE ENERGIE OF THE ION-ELECTRON SYSTEM (eV)
  ---------------------------------------------------
  free  energy   TOTEN  =      -573.76267574 eV
  energy  without entropy=     -573.76267574  energy(sigma->0) =     -573.76267574
  in kB     -14.49303   -14.49303   -14.15863     0.00000     0.00000    -0.00000
  external pressure =      -14.38 kB  Pullay stress =        0.00 kB
 VOLUME and BASIS-vectors are now :
 -----------------------------------------------------------------------------
  energy-cutoff  :      600.00
  volume of cell :      420.16
      direct lattice vectors                 reciprocal lattice vectors
    -4.998343127  0.000000000 -0.000000000    -0.200066297 -0.115508330  0.034330439
     2.499171563 -4.328692125  0.000000000    -0.000000000 -0.231016661  0.017165220
     2.499171563  1.442897375 19.419112696     0.000000000  0.000000000  0.051495659
  length of vectors
     4.998343127  4.998343127 19.632364841     0.233553584  0.231653496  0.051495659

VASP's OUTCAR for polymorph F1, relaxed in r2SCAN+D3(BJ)
  FREE ENERGIE OF THE ION-ELECTRON SYSTEM (eV)
  ---------------------------------------------------
  free  energy   TOTEN  =      -294.49633461 eV
  energy  without entropy=     -294.49633461  energy(sigma->0) =     -294.49633461
 Edisp (eV)   -1.78549
  in kB     -14.60764   -14.53522   -14.58061     0.01204     0.06624     0.01339
  external pressure =      -14.57 kB  Pullay stress =        0.00 kB
 VOLUME and BASIS-vectors are now :
 -----------------------------------------------------------------------------
  energy-cutoff  :      600.00
  volume of cell :      221.30
      direct lattice vectors                 reciprocal lattice vectors
     4.957529152 -0.005050493 -0.000980381     0.201649412 -0.058899991 -0.020083755
     1.658921238  5.680079215 -0.001798560     0.000170909  0.175990546 -0.042385842
     1.334671278  1.890700748  7.855773184     0.000025204  0.000032942  0.127282707
  length of vectors
     4.957531822  5.917374654  8.189582961     0.211033294  0.181022819  0.127282714

VASP's OUTCAR for polymorph F1, relaxed in r2SCAN+D4
  FREE ENERGIE OF THE ION-ELECTRON SYSTEM (eV)
  ---------------------------------------------------
  free  energy   TOTEN  =      -294.51316404 eV
  energy  without entropy=     -294.51316404  energy(sigma->0) =     -294.51316404
  Edisp (eV):   -1.80257
  in kB     -13.63898   -13.30549   -13.67989    -0.13347     0.18656     0.05315
  external pressure =      -13.54 kB  Pullay stress =        0.00 kB
 VOLUME and BASIS-vectors are now :
 -----------------------------------------------------------------------------
  energy-cutoff  :      600.00
  volume of cell :      221.28
      direct lattice vectors                 reciprocal lattice vectors
     4.957555421 -0.006197559 -0.001684502     0.201631921 -0.058857568 -0.020066676
     1.657617294  5.679626058 -0.003010801     0.000205611  0.175985467 -0.042358598
     1.333123767  1.889015899  7.854685147     0.000043320  0.000054835  0.127292011
  length of vectors
     4.957559581  5.916574711  8.187898314     0.211003120  0.181011540  0.127292030

VASP's OUTCAR for polymorph F1, relaxed in r2SCAN+rVV10
  FREE ENERGIE OF THE ION-ELECTRON SYSTEM (eV)
  ---------------------------------------------------
  free  energy   TOTEN  =      -286.83649744 eV
  energy  without entropy=     -286.83649744  energy(sigma->0) =     -286.83649744
  in kB     -13.65787   -13.69471   -13.58777     0.05958     0.02199    -0.03162
  external pressure =      -13.65 kB  Pullay stress =        0.00 kB
 VOLUME and BASIS-vectors are now :
 -----------------------------------------------------------------------------
  energy-cutoff  :      600.00
  volume of cell :      220.39
      direct lattice vectors                 reciprocal lattice vectors
     4.951457826 -0.000347516 -0.004662536     0.201937331 -0.059229238 -0.020426308
     1.663071837  5.666592279  0.010199798    -0.000027228  0.176556630 -0.042074954
     1.344047162  1.872675262  7.857326210     0.000119865 -0.000264339  0.127312255
  length of vectors
     4.951460034  5.905605814  8.188464483     0.211433258  0.181500816  0.127312586

VASP's OUTCAR for polymorph S4, relaxed in r2SCAN+D3(BJ)
  FREE ENERGIE OF THE ION-ELECTRON SYSTEM (eV)
  ---------------------------------------------------
  free  energy   TOTEN  =      -441.80789824 eV
  energy  without entropy=     -441.80789824  energy(sigma->0) =     -441.80789824
 Edisp (eV)   -2.59844
  in kB     -12.92879   -13.18202   -12.88319     0.03510    -0.13921     0.12564
  external pressure =      -13.00 kB  Pullay stress =        0.00 kB
 VOLUME and BASIS-vectors are now :
 -----------------------------------------------------------------------------
  energy-cutoff  :      600.00
  volume of cell :      340.84
      direct lattice vectors                 reciprocal lattice vectors
     4.962085235 -0.006103490  0.003857662     0.201492941 -0.035679106 -0.011124984
     1.445132287  8.161948977 -0.002434511     0.000170192  0.122482127 -0.025128647
     0.770025842  1.725127101  8.413834923    -0.000092333  0.000051798  0.118849698
  length of vectors
     4.962090488  8.288897656  8.623318470     0.204929669  0.125033393  0.118849745

VASP's OUTCAR for polymorph S4, relaxed in r2SCAN+D4
  FREE ENERGIE OF THE ION-ELECTRON SYSTEM (eV)
  ---------------------------------------------------
  free  energy   TOTEN  =      -441.82844355 eV
  energy  without entropy=     -441.82844355  energy(sigma->0) =     -441.82844355
  Edisp (eV):   -2.61347
  in kB     -14.17237   -14.45719   -14.29277     0.03719     0.19985    -0.09426
  external pressure =      -14.31 kB  Pullay stress =        0.00 kB
 VOLUME and BASIS-vectors are now :
 -----------------------------------------------------------------------------
  energy-cutoff  :      600.00
  volume of cell :      341.97
      direct lattice vectors                 reciprocal lattice vectors
     4.966213577 -0.005069485  0.005018290     0.201335492 -0.035705439 -0.011171612
     1.448043932  8.167333178 -0.006765633     0.000150211  0.122391635 -0.025012251
     0.772990105  1.721550762  8.428650599    -0.000119751  0.000119502  0.118629528
  length of vectors
     4.966218700  8.294709654  8.637326071     0.204781991  0.124921366  0.118629648

VASP's OUTCAR for polymorph S4, relaxed in r2SCAN+rVV10
  FREE ENERGIE OF THE ION-ELECTRON SYSTEM (eV)
  ---------------------------------------------------
  free  energy   TOTEN  =      -430.29115742 eV
  energy  without entropy=     -430.29115742  energy(sigma->0) =     -430.29115742
  in kB     -12.21589   -12.07810   -11.99207    -0.01585     0.28650    -0.16217
  external pressure =      -12.10 kB  Pullay stress =        0.00 kB
 VOLUME and BASIS-vectors are now :
 -----------------------------------------------------------------------------
  energy-cutoff  :      600.00
  volume of cell :      339.39
      direct lattice vectors                 reciprocal lattice vectors
     4.956138666 -0.014913282  0.007709763     0.201676223 -0.036610272 -0.010545700
     1.478001308  8.148619030 -0.023273902     0.000408668  0.122572908 -0.025610702
     0.756917762  1.751508826  8.394805434    -0.000184086  0.000373446  0.119059965
  length of vectors
     4.956167100  8.281607431  8.608917814     0.205243325  0.125220576  0.119060693

VASP's OUTCAR for polymorph F2, relaxed in r2SCAN+D3(BJ)
  FREE ENERGIE OF THE ION-ELECTRON SYSTEM (eV)
  ---------------------------------------------------
  free  energy   TOTEN  =      -883.38374910 eV
  energy  without entropy=     -883.38374910  energy(sigma->0) =     -883.38374910
 Edisp (eV)   -5.20899
  in kB     -13.01482   -12.59772   -13.12996     0.08184     0.06625    -0.14827
  external pressure =      -12.91 kB  Pullay stress =        0.00 kB
 VOLUME and BASIS-vectors are now :
 -----------------------------------------------------------------------------
  energy-cutoff  :      600.00
  volume of cell :      680.35
      direct lattice vectors                 reciprocal lattice vectors
     4.960458798  0.004571479 -0.000023791     0.201583083  0.012307316  0.035369091
    -0.643910315 10.571589160 -0.008664670    -0.000087149  0.094592227  0.005340550
    -2.231503426 -0.734542540 12.973858581     0.000000311  0.000063197  0.077081703
  length of vectors
     4.960460905 10.591184681 13.184846103     0.205032149  0.094742907  0.077081729

VASP's OUTCAR for polymorph F2, relaxed in r2SCAN+D4
  FREE ENERGIE OF THE ION-ELECTRON SYSTEM (eV)
  ---------------------------------------------------
  free  energy   TOTEN  =      -883.42055844 eV
  energy  without entropy=     -883.42055844  energy(sigma->0) =     -883.42055844
  Edisp (eV):   -5.23887
  in kB     -12.78072   -13.09634   -12.93649    -0.13620    -0.05354     0.00492
  external pressure =      -12.94 kB  Pullay stress =        0.00 kB
 VOLUME and BASIS-vectors are now :
 -----------------------------------------------------------------------------
  energy-cutoff  :      600.00
  volume of cell :      681.58
      direct lattice vectors                 reciprocal lattice vectors
     4.962182720 -0.003124038 -0.001449802     0.201542493  0.012589159  0.035416505
    -0.660534515 10.586242410 -0.004125772     0.000061023  0.094468097  0.005300735
    -2.234889310 -0.726671496 12.976247863     0.000022537  0.000031442  0.077069522
  length of vectors
     4.962183915 10.606830405 13.187334465     0.205017541  0.094616716  0.077069531

VASP's OUTCAR for polymorph F2, relaxed in r2SCAN+rVV10
  FREE ENERGIE OF THE ION-ELECTRON SYSTEM (eV)
  ---------------------------------------------------
  free  energy   TOTEN  =      -860.35153164 eV
  energy  without entropy=     -860.35153164  energy(sigma->0) =     -860.35153164
  in kB     -13.26008   -13.11297   -13.37795    -0.04205    -0.07570    -0.10639
  external pressure =      -13.25 kB  Pullay stress =        0.00 kB
 VOLUME and BASIS-vectors are now :
 -----------------------------------------------------------------------------
  energy-cutoff  :      600.00
  volume of cell :      677.97
      direct lattice vectors                 reciprocal lattice vectors
     4.954806097  0.000000000  0.000000000     0.201824245  0.012481594  0.035391973
    -0.652906355 10.557331646 -0.000000000    -0.000000000  0.094720904  0.005268016
    -2.228233512 -0.720830934 12.960810968    -0.000000000  0.000000000  0.077155666
  length of vectors
     4.954806097 10.577501510 13.170696366     0.205283725  0.094867285  0.077155666

VASP's OUTCAR for polymorph S5, relaxed in r2SCAN+D3(BJ)
  FREE ENERGIE OF THE ION-ELECTRON SYSTEM (eV)
  ---------------------------------------------------
  free  energy   TOTEN  =      -294.52551442 eV
  energy  without entropy=     -294.52551442  energy(sigma->0) =     -294.52551442
 Edisp (eV)   -1.55079
  in kB     -13.75480   -13.66353   -13.64215     0.02159     0.01032     0.03035
  external pressure =      -13.69 kB  Pullay stress =        0.00 kB
 VOLUME and BASIS-vectors are now :
 -----------------------------------------------------------------------------
  energy-cutoff  :      600.00
  volume of cell :      252.31
      direct lattice vectors                 reciprocal lattice vectors
     5.772335755 -0.016360678 -0.005721318     0.173402070  0.039679578  0.049950338
    -1.439285702  6.275715634  0.011158536     0.000514283  0.159349966  0.063192026
    -1.375641375 -2.758255682  6.966629245     0.000141582 -0.000222646  0.143481247
  length of vectors
     5.772361777  6.438654717  7.618023801     0.184764128  0.171423184  0.143481490

VASP's OUTCAR for polymorph S5, relaxed in r2SCAN+D4
  FREE ENERGIE OF THE ION-ELECTRON SYSTEM (eV)
  ---------------------------------------------------
  free  energy   TOTEN  =      -294.54064891 eV
  energy  without entropy=     -294.54064891  energy(sigma->0) =     -294.54064891
  Edisp (eV):   -1.56529
  in kB     -13.44708   -13.25087   -13.25851    -0.06349     0.06259     0.02690
  external pressure =      -13.32 kB  Pullay stress =        0.00 kB
 VOLUME and BASIS-vectors are now :
 -----------------------------------------------------------------------------
  energy-cutoff  :      600.00
  volume of cell :      252.44
      direct lattice vectors                 reciprocal lattice vectors
     5.773030966 -0.020535805 -0.007536090     0.173426022  0.039788945  0.049985436
    -1.443996047  6.277743968  0.012837404     0.000649139  0.159313078  0.063146762
    -1.375988876 -2.756335582  6.968108937     0.000186366 -0.000250472  0.143448684
  length of vectors
     5.773072409  6.441689119  7.618744870     0.184819612  0.171372669  0.143449023

VASP's OUTCAR for polymorph S5, relaxed in r2SCAN+rVV10
  FREE ENERGIE OF THE ION-ELECTRON SYSTEM (eV)
  ---------------------------------------------------
  free  energy   TOTEN  =      -286.76721435 eV
  energy  without entropy=     -286.76721435  energy(sigma->0) =     -286.76721435
  in kB     -14.40662   -14.52118   -14.36809    -0.00901     0.09751    -0.00678
  external pressure =      -14.43 kB  Pullay stress =        0.00 kB
 VOLUME and BASIS-vectors are now :
 -----------------------------------------------------------------------------
  energy-cutoff  :      600.00
  volume of cell :      250.94
      direct lattice vectors                 reciprocal lattice vectors
     5.762433462 -0.065702008 -0.029362573     0.174210720  0.036948302  0.049386073
    -1.347393064  6.280924239  0.053878145     0.002144410  0.159116384  0.064801942
    -1.371111778 -2.806381333  6.936234662     0.000720814 -0.001079548  0.143876144
  length of vectors
     5.762882814  6.424047028  7.607041144     0.184806753  0.171819422  0.143881999

VASP's OUTCAR for polymorph S9, relaxed in r2SCAN+D3(BJ)
  FREE ENERGIE OF THE ION-ELECTRON SYSTEM (eV)
  ---------------------------------------------------
  free  energy   TOTEN  =      -588.68352782 eV
  energy  without entropy=     -588.68352782  energy(sigma->0) =     -588.68352782
 Edisp (eV)   -3.76302
  in kB     -15.84653   -15.83697   -15.58187     0.03275     0.00536    -0.01687
  external pressure =      -15.76 kB  Pullay stress =        0.00 kB
 VOLUME and BASIS-vectors are now :
 -----------------------------------------------------------------------------
  energy-cutoff  :      600.00
  volume of cell :      421.62
      direct lattice vectors                 reciprocal lattice vectors
     5.004488001  0.000239148 -0.000103927     0.199815836  0.115297477  0.033953820
    -2.501782048  4.335828165 -0.000423413    -0.000010657  0.230632011  0.017545541
    -2.448704079 -1.478291480 19.430306311     0.000001069  0.000005642  0.051466557
  length of vectors
     5.004488007  5.005828550 19.639712338     0.233179627  0.231298445  0.051466557

VASP's OUTCAR for polymorph S9, relaxed in r2SCAN+D4
  FREE ENERGIE OF THE ION-ELECTRON SYSTEM (eV)
  ---------------------------------------------------
  free  energy   TOTEN  =      -588.66026334 eV
  energy  without entropy=     -588.66026334  energy(sigma->0) =     -588.66026334
  Edisp (eV):   -3.73662
  in kB     -13.80974   -13.80116   -13.43865     0.03281     0.00028    -0.01230
  external pressure =      -13.68 kB  Pullay stress =        0.00 kB
 VOLUME and BASIS-vectors are now :
 -----------------------------------------------------------------------------
  energy-cutoff  :      600.00
  volume of cell :      422.03
      direct lattice vectors                 reciprocal lattice vectors
     5.004991129  0.000235243  0.000186668     0.199793870  0.115287111  0.033922809
    -2.502036971  4.336300811 -0.000823779    -0.000011493  0.230608009  0.017545520
    -2.447823521 -1.479590003 19.445258576    -0.000001918  0.000008663  0.051426836
  length of vectors
     5.004991138  5.006365388 19.654493320     0.233151164  0.231274511  0.051426837

VASP's OUTCAR for polymorph S9, relaxed in r2SCAN+rVV10
  FREE ENERGIE OF THE ION-ELECTRON SYSTEM (eV)
  ---------------------------------------------------
  free  energy   TOTEN  =      -573.46597060 eV
  energy  without entropy=     -573.46597060  energy(sigma->0) =     -573.46597060
  in kB     -13.44489   -13.44593   -13.47640     0.02556    -0.02166     0.03865
  external pressure =      -13.46 kB  Pullay stress =        0.00 kB
 VOLUME and BASIS-vectors are now :
 -----------------------------------------------------------------------------
  energy-cutoff  :      600.00
  volume of cell :      420.59
      direct lattice vectors                 reciprocal lattice vectors
     5.004249401 -0.000063746  0.001465759     0.199826482  0.115297869  0.017601326
    -2.501813563  4.336256758 -0.001849861    -0.000007012  0.230624096  0.033970108
    -0.059980222 -2.855087117 19.383260731    -0.000015112  0.000013291  0.051592818
  length of vectors
     5.004249616  5.006215856 19.592496437     0.231374216  0.233112510  0.051592822

VASP's OUTCAR for MnNiO3, relaxed in r2SCAN+D3(BJ)
  FREE ENERGIE OF THE ION-ELECTRON SYSTEM (eV)
  ---------------------------------------------------
  free  energy   TOTEN  =      -112.83888789 eV
  energy  without entropy=     -112.83888789  energy(sigma->0) =     -112.83888789
 Edisp (eV)   -0.91684
  in kB     -19.67616   -19.67616   -19.76417    -0.05360     0.00000     0.00000
  external pressure =      -19.71 kB  Pullay stress =        0.00 kB
 VOLUME and BASIS-vectors are now :
 -----------------------------------------------------------------------------
  energy-cutoff  :      600.00
  volume of cell :       94.02
      direct lattice vectors                 reciprocal lattice vectors
    -4.901291988  0.000000000  0.000000000    -0.204027836 -0.117795526  0.147516319
     2.450645994 -4.244643373  0.000000000     0.000000000 -0.235591053  0.073758159
     2.450645994  1.414881124  4.519274026     0.000000000  0.000000000  0.221274478
  length of vectors
     4.901291988  4.901291988  5.332109536     0.277964401  0.246867191  0.221274478

VASP's OUTCAR for MnNiO3, relaxed in r2SCAN+D4
  FREE ENERGIE OF THE ION-ELECTRON SYSTEM (eV)
  ---------------------------------------------------
  free  energy   TOTEN  =      -112.86929170 eV
  energy  without entropy=     -112.86929170  energy(sigma->0) =     -112.86929170
  Edisp (eV):   -0.94730
  in kB     -19.63659   -19.63659   -19.68020    -0.05360     0.00000     0.00000
  external pressure =      -19.65 kB  Pullay stress =        0.00 kB
 VOLUME and BASIS-vectors are now :
 -----------------------------------------------------------------------------
  energy-cutoff  :      600.00
  volume of cell :       94.01
      direct lattice vectors                 reciprocal lattice vectors
    -4.901331762 -0.000000000  0.000000000    -0.204026181 -0.117794570  0.147526958
     2.450665881 -4.244677818  0.000000000     0.000000000 -0.235589141  0.073763479
     2.450665881  1.414892606  4.518948116     0.000000000  0.000000000  0.221290436
  length of vectors
     4.901331762  4.901331762  5.331845499     0.277968427  0.246866956  0.221290436

VASP's OUTCAR for MnNiO3, relaxed in r2SCAN+rVV10
  FREE ENERGIE OF THE ION-ELECTRON SYSTEM (eV)
  ---------------------------------------------------
  free  energy   TOTEN  =      -109.10462852 eV
  energy  without entropy=     -109.10462852  energy(sigma->0) =     -109.10462852
  in kB     -21.30604   -21.30604   -21.37203     0.05373    -0.00000     0.00000
  external pressure =      -21.33 kB  Pullay stress =        0.00 kB
 VOLUME and BASIS-vectors are now :
 -----------------------------------------------------------------------------
  energy-cutoff  :      600.00
  volume of cell :       93.90
      direct lattice vectors                 reciprocal lattice vectors
    -2.450306544  4.244055428  0.000000000    -0.204056101  0.117811845  0.073828934
     2.450306544  4.244055428  0.000000000     0.204056101  0.117811845 -0.147657867
    -2.450306544 -1.414685143 -4.514941735    -0.000000000  0.000000000 -0.221486801
  length of vectors
     4.900613088  4.900613088  5.328230014     0.246919490  0.278067202  0.221486801

VASP's OUTCAR for Mn3Hg2O8, relaxed in r2SCAN+D3(BJ)
  FREE ENERGIE OF THE ION-ELECTRON SYSTEM (eV)
  ---------------------------------------------------
  free  energy   TOTEN  =      -216.96708484 eV
  energy  without entropy=     -216.96708484  energy(sigma->0) =     -216.96708484
 Edisp (eV)   -1.14783
  in kB      -8.99984    -9.12152    -9.00983     0.00000     0.00000     0.15726
  external pressure =       -9.04 kB  Pullay stress =        0.00 kB
 VOLUME and BASIS-vectors are now :
 -----------------------------------------------------------------------------
  energy-cutoff  :      600.00
  volume of cell :      150.23
      direct lattice vectors                 reciprocal lattice vectors
     1.508605333  0.000000000 -4.714117868     0.000146108 -0.000000000 -0.212082007
     0.000000000 -5.797817134  0.000000000    -0.090963968 -0.172478707 -0.029110160
    -5.495470382  2.898908567 -0.003785958    -0.181927935 -0.000000000 -0.058220321
  length of vectors
     4.949625978  5.797817134  6.213202068     0.212082058  0.197156661  0.191016699

VASP's OUTCAR for Mn3Hg2O8, relaxed in r2SCAN+D4
  FREE ENERGIE OF THE ION-ELECTRON SYSTEM (eV)
  ---------------------------------------------------
  free  energy   TOTEN  =      -216.95103701 eV
  energy  without entropy=     -216.95103701  energy(sigma->0) =     -216.95103701
  Edisp (eV):   -1.13073
  in kB      -8.89108    -9.14634    -8.99512     0.00000     0.00000     0.22177
  external pressure =       -9.01 kB  Pullay stress =        0.00 kB
 VOLUME and BASIS-vectors are now :
 -----------------------------------------------------------------------------
  energy-cutoff  :      600.00
  volume of cell :      150.38
      direct lattice vectors                 reciprocal lattice vectors
     1.508582267  0.000000000 -4.715298201     0.000171719 -0.000000000 -0.212020726
    -0.000000000 -5.799807336  0.000000000    -0.090927443 -0.172419521 -0.029090743
    -5.497465438  2.899903668 -0.004452498    -0.181854885 -0.000000000 -0.058181486
  length of vectors
     4.950743134  5.799807336  6.215431389     0.212020795  0.197085165  0.190935289

VASP's OUTCAR for Mn3Hg2O8, relaxed in r2SCAN+rVV10
  FREE ENERGIE OF THE ION-ELECTRON SYSTEM (eV)
  ---------------------------------------------------
  free  energy   TOTEN  =      -212.11321786 eV
  energy  without entropy=     -212.11321786  energy(sigma->0) =     -212.11321786
  in kB     -10.54017   -10.78844   -10.78869    -0.00000    -0.00000    -0.03281
  external pressure =      -10.71 kB  Pullay stress =        0.00 kB
 VOLUME and BASIS-vectors are now :
 -----------------------------------------------------------------------------
  energy-cutoff  :      600.00
  volume of cell :      149.91
      direct lattice vectors                 reciprocal lattice vectors
     1.523077459 -0.000000000 -4.707723531     0.000558751  0.000000000 -0.212236121
    -0.000000000 -5.794045592 -0.000000000    -0.090977708 -0.172590979 -0.029433780
    -5.491174699  2.897022796 -0.014456528    -0.181955417  0.000000000 -0.058867559
  length of vectors
     4.947971887  5.794045592  6.208538447     0.212236856  0.197309241  0.191241113

VASP's OUTCAR for HgO, relaxed in r2SCAN+D3(BJ)
  FREE ENERGIE OF THE ION-ELECTRON SYSTEM (eV)
  ---------------------------------------------------
  free  energy   TOTEN  =      -225.37616066 eV
  energy  without entropy=     -225.37616066  energy(sigma->0) =     -225.37616066
 Edisp (eV)   -0.95364
  in kB      -2.21128    -2.02248    -1.68047     0.00000     0.00000     0.00000
  external pressure =       -1.97 kB  Pullay stress =        0.00 kB
 VOLUME and BASIS-vectors are now :
 -----------------------------------------------------------------------------
  energy-cutoff  :      600.00
  volume of cell :      130.35
      direct lattice vectors                 reciprocal lattice vectors
     0.000000000  0.000000000 -3.542032126     0.000000000  0.000000000 -0.282323809
     0.000000000 -5.542347876  0.000000000     0.000000000 -0.180428949  0.000000000
    -6.640116130  0.000000000  0.000000000    -0.150599776  0.000000000  0.000000000
  length of vectors
     3.542032126  5.542347876  6.640116130     0.282323809  0.180428949  0.150599776

VASP's OUTCAR for HgO, relaxed in r2SCAN+D4
  FREE ENERGIE OF THE ION-ELECTRON SYSTEM (eV)
  ---------------------------------------------------
  free  energy   TOTEN  =      -225.23429261 eV
  energy  without entropy=     -225.23429261  energy(sigma->0) =     -225.23429261
  Edisp (eV):   -0.80589
  in kB      -2.12180    -1.83592    -1.58869     0.00000    -0.00000     0.00000
  external pressure =       -1.85 kB  Pullay stress =        0.00 kB
 VOLUME and BASIS-vectors are now :
 -----------------------------------------------------------------------------
  energy-cutoff  :      600.00
  volume of cell :      131.26
      direct lattice vectors                 reciprocal lattice vectors
     0.000000000  0.000000000 -3.551857976    -0.000000000 -0.000000000 -0.281542789
     0.000000000 -5.563742918  0.000000000    -0.000000000 -0.179735120 -0.000000000
    -6.642418986  0.000000000  0.000000000    -0.150547564 -0.000000000 -0.000000000
  length of vectors
     3.551857976  5.563742918  6.642418986     0.281542789  0.179735120  0.150547564

VASP's OUTCAR for HgO, relaxed in r2SCAN+rVV10
  FREE ENERGIE OF THE ION-ELECTRON SYSTEM (eV)
  ---------------------------------------------------
  free  energy   TOTEN  =      -221.39177703 eV
  energy  without entropy=     -221.39177703  energy(sigma->0) =     -221.39177703
  in kB      -1.32654    -1.36102    -0.89920     0.00000     0.00000     0.00000
  external pressure =       -1.20 kB  Pullay stress =        0.00 kB
 VOLUME and BASIS-vectors are now :
 -----------------------------------------------------------------------------
  energy-cutoff  :      600.00
  volume of cell :      128.58
      direct lattice vectors                 reciprocal lattice vectors
     0.000000000  0.000000000 -3.520544647    -0.000000000 -0.000000000 -0.284046959
     0.000000000 -5.497118797  0.000000000    -0.000000000 -0.181913478 -0.000000000
    -6.643780114  0.000000000  0.000000000    -0.150516721 -0.000000000 -0.000000000
  length of vectors
     3.520544647  5.497118797  6.643780114     0.284046959  0.181913478  0.150516721

VASP's OUTCAR for Mn2O3, relaxed in r2SCAN+D3(BJ)
  FREE ENERGIE OF THE ION-ELECTRON SYSTEM (eV)
  ---------------------------------------------------
  free  energy   TOTEN  =      -494.19925041 eV
  energy  without entropy=     -494.13899453  energy(sigma->0) =     -494.16912247
 Edisp (eV)   -3.06025
  in kB     -16.23928   -16.70619   -16.96200    -0.00000    -0.00000    -0.03614
  external pressure =      -16.64 kB  Pullay stress =        0.00 kB
 VOLUME and BASIS-vectors are now :
 -----------------------------------------------------------------------------
  energy-cutoff  :      600.00
  volume of cell :      416.35
      direct lattice vectors                 reciprocal lattice vectors
     6.623363048 -4.699733040 -0.002492793     0.075518497 -0.106389022  0.074784029
     6.623363048  4.699733040 -0.002492793     0.075462219  0.106389022 -0.074745962
    -0.001686148  4.699733040  6.687622273     0.000056278 -0.000000000  0.149529990
  length of vectors
     8.121356717  8.121356717  8.173847635     0.150380578  0.150333394  0.149530001

VASP's OUTCAR for Mn2O3, relaxed in r2SCAN+D4
  FREE ENERGIE OF THE ION-ELECTRON SYSTEM (eV)
  ---------------------------------------------------
  free  energy   TOTEN  =      -495.42128984 eV
  energy  without entropy=     -495.36494607  energy(sigma->0) =     -495.39311796
  Edisp (eV):   -4.28469
  in kB     -16.63616   -16.39014   -16.06085     0.00000    -0.00000     0.16164
  external pressure =      -16.36 kB  Pullay stress =        0.00 kB
 VOLUME and BASIS-vectors are now :
 -----------------------------------------------------------------------------
  energy-cutoff  :      600.00
  volume of cell :      415.99
      direct lattice vectors                 reciprocal lattice vectors
     6.623637568 -4.694728684 -0.001049733     0.075499069 -0.106502427  0.074754583
     6.623637568  4.694728684 -0.001049733     0.075475376  0.106502427 -0.074749382
    -0.000230419  4.694728684  6.688785882     0.000023694 -0.000000000  0.149503964
  length of vectors
     8.118685432  8.118685432  8.171923521     0.150436445  0.150421971  0.149503966

VASP's OUTCAR for Mn2O3, relaxed in r2SCAN+rVV10
  FREE ENERGIE OF THE ION-ELECTRON SYSTEM (eV)
  ---------------------------------------------------
  free  energy   TOTEN  =      -480.56610125 eV
  energy  without entropy=     -480.50590108  energy(sigma->0) =     -480.53600117
  in kB     -17.00245   -16.98273   -17.03234    -0.00000    -0.00000    -0.03836
  external pressure =      -17.01 kB  Pullay stress =        0.00 kB
 VOLUME and BASIS-vectors are now :
 -----------------------------------------------------------------------------
  energy-cutoff  :      600.00
  volume of cell :      415.39
      direct lattice vectors                 reciprocal lattice vectors
     6.622309298 -4.694833337 -0.011155029     0.075376056 -0.106500053 -0.074983411
     6.622309298  4.694833337 -0.011155029     0.075628210  0.106500053  0.074710319
     0.012081335 -4.694833337  6.680286197     0.000252153 -0.000000000  0.149693729
  length of vectors
     8.117669920  8.117669920  8.165037029     0.150486953  0.150477637  0.149693942

VASP's OUTCAR for O2 gas, relaxed in r2SCAN+D3(BJ)
  FREE ENERGIE OF THE ION-ELECTRON SYSTEM (eV)
  ---------------------------------------------------
  free  energy   TOTEN  =       -12.04109698 eV
  energy  without entropy=      -12.04109698  energy(sigma->0) =      -12.04109698
 Edisp (eV)   -0.00177
  in kB      -0.03931    -0.03340    -0.06119    -0.00003    -0.00231     0.00131
  external pressure =       -0.04 kB  Pullay stress =        0.00 kB
 VOLUME and BASIS-vectors are now :
 -----------------------------------------------------------------------------
  energy-cutoff  :      600.00
  volume of cell :     1634.34
      direct lattice vectors                 reciprocal lattice vectors
    11.284980000 -0.000000000 -0.000000000     0.088613360 -0.000000000 -0.000000000
     0.000000000 11.338940000  0.000000000     0.000000000  0.088191665 -0.000000000
     0.000000000  0.000000000 12.772320000    -0.000000000 -0.000000000  0.078294311
  length of vectors
    11.284980000 11.338940000 12.772320000     0.088613360  0.088191665  0.078294311

VASP's OUTCAR for O2 gas, relaxed in r2SCAN+D4
  FREE ENERGIE OF THE ION-ELECTRON SYSTEM (eV)
  ---------------------------------------------------
  free  energy   TOTEN  =       -12.04110728 eV
  energy  without entropy=      -12.04110728  energy(sigma->0) =      -12.04110728
  Edisp (eV):   -0.00178
  in kB      -0.03931    -0.03340    -0.06123    -0.00003    -0.00231     0.00130
  external pressure =       -0.04 kB  Pullay stress =        0.00 kB
 VOLUME and BASIS-vectors are now :
 -----------------------------------------------------------------------------
  energy-cutoff  :      600.00
  volume of cell :     1634.34
      direct lattice vectors                 reciprocal lattice vectors
    11.284980000 -0.000000000 -0.000000000     0.088613360 -0.000000000 -0.000000000
     0.000000000 11.338940000  0.000000000     0.000000000  0.088191665 -0.000000000
     0.000000000  0.000000000 12.772320000    -0.000000000 -0.000000000  0.078294311
  length of vectors
    11.284980000 11.338940000 12.772320000     0.088613360  0.088191665  0.078294311

VASP's OUTCAR for O2 gas, relaxed in r2SCAN+rVV10
  FREE ENERGIE OF THE ION-ELECTRON SYSTEM (eV)
  ---------------------------------------------------
  free  energy   TOTEN  =       -11.51832637 eV
  energy  without entropy=      -11.51832637  energy(sigma->0) =      -11.51832637
  in kB      -0.04023    -0.03436    -0.06085    -0.00006    -0.00222     0.00106
  external pressure =       -0.05 kB  Pullay stress =        0.00 kB
 VOLUME and BASIS-vectors are now :
 -----------------------------------------------------------------------------
  energy-cutoff  :      600.00
  volume of cell :     1634.34
      direct lattice vectors                 reciprocal lattice vectors
    11.284980000 -0.000000000 -0.000000000     0.088613360 -0.000000000 -0.000000000
     0.000000000 11.338940000  0.000000000     0.000000000  0.088191665 -0.000000000
     0.000000000  0.000000000 12.772320000     0.000000000 -0.000000000  0.078294311
  length of vectors
    11.284980000 11.338940000 12.772320000     0.088613360  0.088191665  0.078294311

VASP's OUTCAR for Hg gas, relaxed in r2SCAN+D3(BJ)
  FREE ENERGIE OF THE ION-ELECTRON SYSTEM (eV)
  ---------------------------------------------------
  free  energy   TOTEN  =       -48.82505484 eV
  energy  without entropy=      -48.82505484  energy(sigma->0) =      -48.82505484
 Edisp (eV)   -0.00050
  in kB      -0.02071    -0.02031    -0.01994     0.00000     0.00000     0.00000
  external pressure =       -0.02 kB  Pullay stress =        0.00 kB
 VOLUME and BASIS-vectors are now :
 -----------------------------------------------------------------------------
  energy-cutoff  :      600.00
  volume of cell :     1441.88
      direct lattice vectors                 reciprocal lattice vectors
    11.000000000  0.000000000  0.000000000     0.090909091  0.000000000  0.000000000
     0.000000000 11.300000000  0.000000000     0.000000000  0.088495575  0.000000000
     0.000000000  0.000000000 11.600000000     0.000000000  0.000000000  0.086206897
  length of vectors
    11.000000000 11.300000000 11.600000000     0.090909091  0.088495575  0.086206897

VASP's OUTCAR for Hg gas, relaxed in r2SCAN+D4
  FREE ENERGIE OF THE ION-ELECTRON SYSTEM (eV)
  ---------------------------------------------------
  free  energy   TOTEN  =       -48.82503359 eV
  energy  without entropy=      -48.82503359  energy(sigma->0) =      -48.82503359
  Edisp (eV):   -0.00047
  in kB      -0.02064    -0.02024    -0.01989    -0.00000     0.00000     0.00000
  external pressure =       -0.02 kB  Pullay stress =        0.00 kB
 VOLUME and BASIS-vectors are now :
 -----------------------------------------------------------------------------
  energy-cutoff  :      600.00
  volume of cell :     1441.88
      direct lattice vectors                 reciprocal lattice vectors
    11.000000000  0.000000000  0.000000000     0.090909091  0.000000000  0.000000000
     0.000000000 11.300000000  0.000000000     0.000000000  0.088495575  0.000000000
     0.000000000  0.000000000 11.600000000     0.000000000  0.000000000  0.086206897
  length of vectors
    11.000000000 11.300000000 11.600000000     0.090909091  0.088495575  0.086206897

VASP's OUTCAR for Hg gas, relaxed in r2SCAN+rVV10
  FREE ENERGIE OF THE ION-ELECTRON SYSTEM (eV)
  ---------------------------------------------------
  free  energy   TOTEN  =       -47.96823163 eV
  energy  without entropy=      -47.96823163  energy(sigma->0) =      -47.96823163
  in kB      -0.02074    -0.02054    -0.02019    -0.00000     0.00000     0.00000
  external pressure =       -0.02 kB  Pullay stress =        0.00 kB
 VOLUME and BASIS-vectors are now :
 -----------------------------------------------------------------------------
  energy-cutoff  :      600.00
  volume of cell :     1441.88
      direct lattice vectors                 reciprocal lattice vectors
    11.000000000  0.000000000  0.000000000     0.090909091  0.000000000  0.000000000
     0.000000000 11.300000000  0.000000000     0.000000000  0.088495575  0.000000000
     0.000000000  0.000000000 11.600000000     0.000000000  0.000000000  0.086206897
  length of vectors
    11.000000000 11.300000000 11.600000000     0.090909091  0.088495575  0.086206897
